# A comparison of methods: LiScAlPbBr9

The nominal charges in LiScAlPbBr9 are Li +1, Sc +3, Al +3, Pb +2 and Br -1.

VASP's OUTCAR for polymorph F1, relaxed in r2SCAN+D3(BJ)
  FREE ENERGIE OF THE ION-ELECTRON SYSTEM (eV)
  ---------------------------------------------------
  free  energy   TOTEN  =      -885.33904392 eV
  energy  without entropy=     -885.33904392  energy(sigma->0) =     -885.33904392
 Edisp (eV)   -5.67545
  in kB      -0.73801    -0.71303    -0.70782    -0.01499    -0.00876     0.03698
  external pressure =       -0.72 kB  Pullay stress =        0.00 kB
 VOLUME and BASIS-vectors are now :
 -----------------------------------------------------------------------------
  energy-cutoff  :      600.00
  volume of cell :     1621.14
      direct lattice vectors                 reciprocal lattice vectors
     6.829276197  0.005801130 -0.001240282     0.146428821 -0.005645439 -0.024097599
     0.573228108 14.836299219  0.007457059    -0.000058525  0.067408016 -0.006966922
     2.697096280  1.656106402 16.000896399     0.000011377 -0.000031852  0.062497878
  length of vectors
     6.829278773 14.847370830 16.310907465     0.148505774  0.067767117  0.062497887

VASP's OUTCAR for polymorph F1, relaxed in r2SCAN+D4
  FREE ENERGIE OF THE ION-ELECTRON SYSTEM (eV)
  ---------------------------------------------------
  free  energy   TOTEN  =      -883.98305807 eV
  energy  without entropy=     -883.98305807  energy(sigma->0) =     -883.98305807
  Edisp (eV):   -4.24570
  in kB      -0.72124    -0.67971    -0.69345    -0.00860     0.01767     0.03851
  external pressure =       -0.70 kB  Pullay stress =        0.00 kB
 VOLUME and BASIS-vectors are now :
 -----------------------------------------------------------------------------
  energy-cutoff  :      600.00
  volume of cell :     1645.55
      direct lattice vectors                 reciprocal lattice vectors
     6.858530827  0.007926369 -0.005497684     0.145791149 -0.005595400 -0.023876094
     0.580244323 14.923195603  0.045788043    -0.000083169  0.067034816 -0.007106996
     2.699196960  1.708287974 16.081377100     0.000050078 -0.000192779  0.062195802
  length of vectors
     6.858537611 14.934542076 16.395566518     0.147839222  0.067410555  0.062196121

VASP's OUTCAR for polymorph F1, relaxed in r2SCAN+rVV10
  FREE ENERGIE OF THE ION-ELECTRON SYSTEM (eV)
  ---------------------------------------------------
  free  energy   TOTEN  =      -867.92649599 eV
  energy  without entropy=     -867.92649599  energy(sigma->0) =     -867.92649599
  in kB      -0.87098    -0.82721    -0.83332    -0.01937     0.00440     0.06265
  external pressure =       -0.84 kB  Pullay stress =        0.00 kB
 VOLUME and BASIS-vectors are now :
 -----------------------------------------------------------------------------
  energy-cutoff  :      600.00
  volume of cell :     1612.58
      direct lattice vectors                 reciprocal lattice vectors
     6.819131000 -0.000000000 -0.000000000     0.146646252 -0.005544277 -0.024171639
     0.559799000 14.806697000  0.000000000     0.000000000  0.067537007 -0.006945372
     2.694595000  1.642430000 15.971038000     0.000000000 -0.000000000  0.062613338
  length of vectors
     6.819131000 14.817275423 16.279817976     0.148728377  0.067893192  0.062613338

VASP's OUTCAR for polymorph F2, relaxed in r2SCAN+D3(BJ)
  FREE ENERGIE OF THE ION-ELECTRON SYSTEM (eV)
  ---------------------------------------------------
  free  energy   TOTEN  =      -442.58924585 eV
  energy  without entropy=     -442.58924585  energy(sigma->0) =     -442.58924585
 Edisp (eV)   -2.84189
  in kB      -0.68558    -0.65295    -0.68244    -0.01677     0.02138     0.03364
  external pressure =       -0.67 kB  Pullay stress =        0.00 kB
 VOLUME and BASIS-vectors are now :
 -----------------------------------------------------------------------------
  energy-cutoff  :      600.00
  volume of cell :      809.62
      direct lattice vectors                 reciprocal lattice vectors
     6.850032348  0.002852664  0.001277057     0.145993595 -0.008143829 -0.029454458
     0.406363386  7.276484024  0.002308964    -0.000054472  0.137436755 -0.014820192
     3.375162776  1.753037914 16.244593638    -0.000011469 -0.000018895  0.061563364
  length of vectors
     6.850033061  7.287822465 16.683875094     0.149157691  0.138233508  0.061563368

VASP's OUTCAR for polymorph F2, relaxed in r2SCAN+D4
  FREE ENERGIE OF THE ION-ELECTRON SYSTEM (eV)
  ---------------------------------------------------
  free  energy   TOTEN  =      -441.90997439 eV
  energy  without entropy=     -441.90997439  energy(sigma->0) =     -441.90997439
  Edisp (eV):   -2.12776
  in kB      -0.76220    -0.72474    -0.72715    -0.01241     0.03385     0.03801
  external pressure =       -0.74 kB  Pullay stress =        0.00 kB
 VOLUME and BASIS-vectors are now :
 -----------------------------------------------------------------------------
  energy-cutoff  :      600.00
  volume of cell :      820.99
      direct lattice vectors                 reciprocal lattice vectors
     6.876407460  0.005037898  0.000258996     0.145431818 -0.008109521 -0.029267873
     0.410237851  7.312175480  0.012416129    -0.000099654  0.136789152 -0.014932579
     3.386289310  1.785323271 16.331767200    -0.000002231 -0.000103865  0.061242177
  length of vectors
     6.876409311  7.323684831 16.774413681     0.148569130  0.137601832  0.061242266

VASP's OUTCAR for polymorph F3, relaxed in r2SCAN+D3(BJ)
  FREE ENERGIE OF THE ION-ELECTRON SYSTEM (eV)
  ---------------------------------------------------
  free  energy   TOTEN  =      -442.53816115 eV
  energy  without entropy=     -442.53816115  energy(sigma->0) =     -442.53816115
 Edisp (eV)   -2.85333
  in kB      -0.68898    -0.61216    -0.73914    -0.00200    -0.04200    -0.04548
  external pressure =       -0.68 kB  Pullay stress =        0.00 kB
 VOLUME and BASIS-vectors are now :
 -----------------------------------------------------------------------------
  energy-cutoff  :      600.00
  volume of cell :      806.31
      direct lattice vectors                 reciprocal lattice vectors
     6.700065128  0.010549062  0.004387191     0.149198726  0.025229902  0.021121960
    -1.171215075  6.922498169  0.004253643    -0.000244818  0.144398709  0.026674701
    -1.916588407 -3.213151861 17.376231211    -0.000037610 -0.000041718  0.057538016
  length of vectors
     6.700074869  7.020879129 17.774449840     0.152783982  0.146842047  0.057538043

VASP's OUTCAR for polymorph F3, relaxed in r2SCAN+D4
  FREE ENERGIE OF THE ION-ELECTRON SYSTEM (eV)
  ---------------------------------------------------
  free  energy   TOTEN  =      -441.85665885 eV
  energy  without entropy=     -441.85665885  energy(sigma->0) =     -441.85665885
  Edisp (eV):   -2.13550
  in kB      -0.75482    -0.72117    -0.78404     0.03309    -0.03712    -0.04534
  external pressure =       -0.75 kB  Pullay stress =        0.00 kB
 VOLUME and BASIS-vectors are now :
 -----------------------------------------------------------------------------
  energy-cutoff  :      600.00
  volume of cell :      818.21
      direct lattice vectors                 reciprocal lattice vectors
     6.737060331  0.025693690  0.002205102     0.148331068  0.024839132  0.021059732
    -1.162074980  6.940254589 -0.000858443    -0.000557887  0.143996814  0.026623536
    -1.940166353 -3.240809660 17.487679918    -0.000018731  0.000003937  0.057181766
  length of vectors
     6.737109687  7.036870949 17.890948596     0.151863756  0.146438404  0.057181769

VASP's OUTCAR for polymorph F3, relaxed in r2SCAN+rVV10
  FREE ENERGIE OF THE ION-ELECTRON SYSTEM (eV)
  ---------------------------------------------------
  free  energy   TOTEN  =      -433.8268153113 eV
  energy  without entropy=     -433.8268153113  energy(sigma->0) =     -433.82681531
  in kB       -0.5731864     -0.4585085     -0.8053121     -0.0296663     -0.0254772     -0.0517662
  external PRESSURE =      -0.6123357 kB  Pullay stress =       0.0000000 kB
 VOLUME and BASIS-vectors are now :
 -----------------------------------------------------------------------------
  energy-cutoff  :      600.00
  volume of cell :      801.67
      direct lattice vectors                 reciprocal lattice vectors
     6.681715692 -0.003749796  0.004796532     0.149661121  0.025459444  0.021350670
    -1.175007304  6.913001144 -0.006943834     0.000062044  0.144692325  0.026686633
    -1.931899825 -3.200759678 17.358699011    -0.000041329  0.000050845  0.057612779
  length of vectors
     6.681718466  7.012151967 17.756731985     0.153305204  0.147132760  0.057612817

VASP's OUTCAR for polymorph S10, relaxed in r2SCAN+D3(BJ)
  FREE ENERGIE OF THE ION-ELECTRON SYSTEM (eV)
  ---------------------------------------------------
  free  energy   TOTEN  =      -442.52872706 eV
  energy  without entropy=     -442.52872706  energy(sigma->0) =     -442.52872706
 Edisp (eV)   -2.81755
  in kB      -0.75706    -0.75501    -0.84357     0.02209    -0.08048    -0.02429
  external pressure =       -0.79 kB  Pullay stress =        0.00 kB
 VOLUME and BASIS-vectors are now :
 -----------------------------------------------------------------------------
  energy-cutoff  :      600.00
  volume of cell :      817.15
      direct lattice vectors                 reciprocal lattice vectors
     6.910638999  0.013091508  0.005138222     0.144638098  0.027533938  0.019045597
    -1.300259359  6.833959117 -0.005185753    -0.000292410  0.146288024  0.020552978
    -1.814266696 -2.433726973 17.296500416    -0.000043055  0.000035680  0.057815668
  length of vectors
     6.910653310  6.956557949 17.560851838     0.148462223  0.147725070  0.057815695

VASP's OUTCAR for polymorph S10, relaxed in r2SCAN+D4
  FREE ENERGIE OF THE ION-ELECTRON SYSTEM (eV)
  ---------------------------------------------------
  free  energy   TOTEN  =      -441.85653044 eV
  energy  without entropy=     -441.85653044  energy(sigma->0) =     -441.85653044
  Edisp (eV):   -2.11075
  in kB      -0.76178    -0.76195    -0.81144     0.03593    -0.09722    -0.04825
  external pressure =       -0.78 kB  Pullay stress =        0.00 kB
 VOLUME and BASIS-vectors are now :
 -----------------------------------------------------------------------------
  energy-cutoff  :      600.00
  volume of cell :      828.62
      direct lattice vectors                 reciprocal lattice vectors
     6.952181341  0.025468990  0.002735079     0.143732573  0.027210360  0.019036599
    -1.295903331  6.853927895 -0.012309352    -0.000542375  0.145836218  0.020617336
    -1.835578148 -2.464076586 17.381296863    -0.000023002  0.000098999  0.057544712
  length of vectors
     6.952228531  6.975374151 17.650793217     0.147518976  0.147287376  0.057544802

VASP's OUTCAR for polymorph S10, relaxed in r2SCAN+rVV10
  FREE ENERGIE OF THE ION-ELECTRON SYSTEM (eV)
  ---------------------------------------------------
  free  energy   TOTEN  =      -433.8060563060 eV
  energy  without entropy=     -433.8060563060  energy(sigma->0) =     -433.80605631
  in kB       -0.7635294     -0.7440065     -0.9137075     -0.0150369     -0.0791371     -0.1024880
  external PRESSURE =      -0.8070811 kB  Pullay stress =       0.0000000 kB
 VOLUME and BASIS-vectors are now :
 -----------------------------------------------------------------------------
  energy-cutoff  :      600.00
  volume of cell :      812.50
      direct lattice vectors                 reciprocal lattice vectors
     6.894536796  0.001963134 -0.003628928     0.145044439  0.027930885  0.019028787
    -1.312107380  6.823275109 -0.013991201    -0.000031120  0.146592577  0.020178132
    -1.808535476 -2.378450214 17.276468526     0.000030441  0.000124584  0.057902538
  length of vectors
     6.894538031  6.948302293 17.532945866     0.148929911  0.147974801  0.057902680

VASP's OUTCAR for polymorph S15, relaxed in r2SCAN+D3(BJ)
  FREE ENERGIE OF THE ION-ELECTRON SYSTEM (eV)
  ---------------------------------------------------
  free  energy   TOTEN  =      -442.50605786 eV
  energy  without entropy=     -442.50605786  energy(sigma->0) =     -442.50605786
 Edisp (eV)   -2.76198
  in kB      -0.83572    -0.74093    -0.79701     0.05248     0.04093    -0.00123
  external pressure =       -0.79 kB  Pullay stress =        0.00 kB
 VOLUME and BASIS-vectors are now :
 -----------------------------------------------------------------------------
  energy-cutoff  :      600.00
  volume of cell :      831.64
      direct lattice vectors                 reciprocal lattice vectors
     6.510493373  0.001324960 -0.008565340     0.153623106  0.014956881  0.021251674
    -0.671829633  6.899171250  0.000869255    -0.000003149  0.144942115  0.020027698
    -2.312562089 -2.558789760 18.517811066     0.000071058  0.000000114  0.054010953
  length of vectors
     6.510499142  6.931804941 18.836259584     0.155805650  0.146319259  0.054010999

VASP's OUTCAR for polymorph S15, relaxed in r2SCAN+D4
  FREE ENERGIE OF THE ION-ELECTRON SYSTEM (eV)
  ---------------------------------------------------
  free  energy   TOTEN  =      -441.84950292 eV
  energy  without entropy=     -441.84950292  energy(sigma->0) =     -441.84950292
  Edisp (eV):   -2.06881
  in kB      -0.75016    -0.75251    -0.75601     0.02792     0.01539    -0.02034
  external pressure =       -0.75 kB  Pullay stress =        0.00 kB
 VOLUME and BASIS-vectors are now :
 -----------------------------------------------------------------------------
  energy-cutoff  :      600.00
  volume of cell :      844.65
      direct lattice vectors                 reciprocal lattice vectors
     6.554400362 -0.002342035 -0.017010049     0.152630089  0.015045641  0.021368154
    -0.680259764  6.922486168 -0.015215875     0.000104247  0.144511574  0.020271928
    -2.350603014 -2.611545871 18.628896775     0.000139452  0.000131774  0.053716113
  length of vectors
     6.554422853  6.955846434 18.957354811     0.154851262  0.145926546  0.053716456

VASP's OUTCAR for polymorph S15, relaxed in r2SCAN+rVV10
  FREE ENERGIE OF THE ION-ELECTRON SYSTEM (eV)
  ---------------------------------------------------
  free  energy   TOTEN  =      -433.78268610 eV
  energy  without entropy=     -433.78268610  energy(sigma->0) =     -433.78268610
  in kB      -0.78258    -0.71432    -0.77238     0.05130     0.03710    -0.03943
  external pressure =       -0.76 kB  Pullay stress =        0.00 kB
 VOLUME and BASIS-vectors are now :
 -----------------------------------------------------------------------------
  energy-cutoff  :      600.00
  volume of cell :      826.93
      direct lattice vectors                 reciprocal lattice vectors
     6.492410806  0.004728683 -0.019216418     0.154075934  0.015148356  0.020601673
    -0.676402325  6.886444231 -0.004901891    -0.000046858  0.145222388  0.019904350
    -2.224696096 -2.536813420 18.503385040     0.000160001  0.000054204  0.054070834
  length of vectors
     6.492440967  6.919585123 18.808507463     0.156183530  0.146580105  0.054071098

VASP's OUTCAR for polymorph S12, relaxed in r2SCAN+D3(BJ)
  FREE ENERGIE OF THE ION-ELECTRON SYSTEM (eV)
  ---------------------------------------------------
  free  energy   TOTEN  =      -442.57782531 eV
  energy  without entropy=     -442.57782531  energy(sigma->0) =     -442.57782531
 Edisp (eV)   -2.85931
  in kB      -0.91639    -0.57974    -0.59136    -0.00955    -0.00818    -0.00210
  external pressure =       -0.70 kB  Pullay stress =        0.00 kB
 VOLUME and BASIS-vectors are now :
 -----------------------------------------------------------------------------
  energy-cutoff  :      600.00
  volume of cell :      804.49
      direct lattice vectors                 reciprocal lattice vectors
     7.777204709 -0.002724819 -0.000719145     0.128585741  0.003557366  0.038848072
    -0.274124816  9.860415652  0.004412975     0.000036290  0.101412939  0.008206684
    -3.145974662 -0.847817852 10.490700442     0.000008799 -0.000042416  0.095321731
  length of vectors
     7.777205219  9.864226312 10.985023780     0.134373064  0.101744460  0.095321740

VASP's OUTCAR for polymorph S12, relaxed in r2SCAN+D4
  FREE ENERGIE OF THE ION-ELECTRON SYSTEM (eV)
  ---------------------------------------------------
  free  energy   TOTEN  =      -441.89306836 eV
  energy  without entropy=     -441.89306836  energy(sigma->0) =     -441.89306836
  Edisp (eV):   -2.14115
  in kB      -0.94773    -0.63700    -0.65475     0.00011    -0.00801    -0.00659
  external pressure =       -0.75 kB  Pullay stress =        0.00 kB
 VOLUME and BASIS-vectors are now :
 -----------------------------------------------------------------------------
  energy-cutoff  :      600.00
  volume of cell :      815.37
      direct lattice vectors                 reciprocal lattice vectors
     7.821952492  0.004881679  0.008791270     0.127799911  0.003392461  0.038516678
    -0.266047863  9.892026045  0.011490612    -0.000072182  0.101080181  0.008094636
    -3.152081034 -0.845765745 10.533226691    -0.000106586 -0.000113099  0.094896693
  length of vectors
     7.821958956  9.895609773 11.027229891     0.133521011  0.101403803  0.094896820

VASP's OUTCAR for polymorph S12, relaxed in r2SCAN+rVV10
  FREE ENERGIE OF THE ION-ELECTRON SYSTEM (eV)
  ---------------------------------------------------
  free  energy   TOTEN  =      -433.87363872 eV
  energy  without entropy=     -433.87363872  energy(sigma->0) =     -433.87363872
  in kB      -1.02401    -0.64540    -0.72760     0.04918    -0.04220    -0.03513
  external pressure =       -0.80 kB  Pullay stress =        0.00 kB
 VOLUME and BASIS-vectors are now :
 -----------------------------------------------------------------------------
  energy-cutoff  :      600.00
  volume of cell :      801.10
      direct lattice vectors                 reciprocal lattice vectors
     7.769606682  0.000184590 -0.004562801     0.128729347  0.003610480  0.038805534
    -0.270653860  9.840903143 -0.017762606     0.000002329  0.101631333  0.008077363
    -3.136057436 -0.832905057 10.480716802     0.000056047  0.000173816  0.095443905
  length of vectors
     7.769608024  9.844640354 10.971509092     0.134499628  0.101951811  0.095444080

VASP's OUTCAR for polymorph S19, relaxed in r2SCAN+D3(BJ)
  FREE ENERGIE OF THE ION-ELECTRON SYSTEM (eV)
  ---------------------------------------------------
  free  energy   TOTEN  =      -442.50603227 eV
  energy  without entropy=     -442.50603227  energy(sigma->0) =     -442.50603227
 Edisp (eV)   -2.80415
  in kB      -0.75055    -0.69517    -0.73924    -0.00563     0.02024    -0.04222
  external pressure =       -0.73 kB  Pullay stress =        0.00 kB
 VOLUME and BASIS-vectors are now :
 -----------------------------------------------------------------------------
  energy-cutoff  :      600.00
  volume of cell :      818.92
      direct lattice vectors                 reciprocal lattice vectors
     9.486974661  0.006136724 -0.012474356     0.105454066  0.001343757  0.035937783
    -0.124098756  9.512937046  0.008449249    -0.000039074  0.105099968  0.021986979
    -3.068904388 -1.899904813  9.076282067     0.000144971 -0.000095992  0.110206197
  length of vectors
     9.486984847  9.513750214  9.767635773     0.111417638  0.107375193  0.110206334

VASP's OUTCAR for polymorph S19, relaxed in r2SCAN+D4
  FREE ENERGIE OF THE ION-ELECTRON SYSTEM (eV)
  ---------------------------------------------------
  free  energy   TOTEN  =      -441.83939047 eV
  energy  without entropy=     -441.83939047  energy(sigma->0) =     -441.83939047
  Edisp (eV):   -2.10176
  in kB      -0.71218    -0.72229    -0.69929    -0.00498     0.02236    -0.06756
  external pressure =       -0.71 kB  Pullay stress =        0.00 kB
 VOLUME and BASIS-vectors are now :
 -----------------------------------------------------------------------------
  energy-cutoff  :      600.00
  volume of cell :      831.06
      direct lattice vectors                 reciprocal lattice vectors
     9.545553126  0.022724194 -0.017426078     0.104823555  0.001126136  0.035831440
    -0.108254477  9.552107686  0.016484035    -0.000209326  0.104648941  0.021802268
    -3.095850795 -1.905537424  9.116685879     0.000200743 -0.000187065  0.109718052
  length of vectors
     9.545596081  9.552735315  9.814750452     0.110784195  0.106896134  0.109718395

VASP's OUTCAR for polymorph S19, relaxed in r2SCAN+rVV10
  FREE ENERGIE OF THE ION-ELECTRON SYSTEM (eV)
  ---------------------------------------------------
  free  energy   TOTEN  =      -433.80283042 eV
  energy  without entropy=     -433.80283042  energy(sigma->0) =     -433.80283042
  in kB      -0.61212    -0.62460    -0.43842    -0.03699    -0.00520    -0.06185
  external pressure =       -0.56 kB  Pullay stress =        0.00 kB
 VOLUME and BASIS-vectors are now :
 -----------------------------------------------------------------------------
  energy-cutoff  :      600.00
  volume of cell :      812.85
      direct lattice vectors                 reciprocal lattice vectors
     9.491561906  0.006416923 -0.018624205     0.105398710  0.001513360  0.021911662
    -0.135735123  9.454887637 -0.000106723    -0.000001139  0.105765791  0.035860765
    -1.839663762 -3.072321806  9.061280454     0.000216632  0.000004356  0.110405138
  length of vectors
     9.491582347  9.455861900  9.743219565     0.107662896  0.111679887  0.110405350

VASP's OUTCAR for polymorph S16, relaxed in r2SCAN+D3(BJ)
  FREE ENERGIE OF THE ION-ELECTRON SYSTEM (eV)
  ---------------------------------------------------
  free  energy   TOTEN  =      -442.55567545 eV
  energy  without entropy=     -442.55567545  energy(sigma->0) =     -442.55567545
 Edisp (eV)   -2.85696
  in kB      -0.80860    -0.77811    -0.78180    -0.03628     0.01445     0.02548
  external pressure =       -0.79 kB  Pullay stress =        0.00 kB
 VOLUME and BASIS-vectors are now :
 -----------------------------------------------------------------------------
  energy-cutoff  :      600.00
  volume of cell :      804.73
      direct lattice vectors                 reciprocal lattice vectors
     6.901032465  0.000128063  0.002339773     0.144914558 -0.001465613 -0.025592334
     0.076460243  7.423872439  0.007802128     0.000000497  0.134709876 -0.008840368
     2.784748490  1.030921488 15.709378504    -0.000021584 -0.000066686  0.063664444
  length of vectors
     6.901032863  7.424270270 15.987563799     0.147164346  0.134999640  0.063664483

VASP's OUTCAR for polymorph S16, relaxed in r2SCAN+D4
  FREE ENERGIE OF THE ION-ELECTRON SYSTEM (eV)
  ---------------------------------------------------
  free  energy   TOTEN  =      -441.86829621 eV
  energy  without entropy=     -441.86829621  energy(sigma->0) =     -441.86829621
  Edisp (eV):   -2.13141
  in kB      -0.90650    -0.84466    -0.84982    -0.04300     0.05701     0.03858
  external pressure =       -0.87 kB  Pullay stress =        0.00 kB
 VOLUME and BASIS-vectors are now :
 -----------------------------------------------------------------------------
  energy-cutoff  :      600.00
  volume of cell :      817.22
      direct lattice vectors                 reciprocal lattice vectors
     6.925679785 -0.003448643  0.004978020     0.144407845 -0.001313028 -0.025516070
     0.072889901  7.474950369  0.027866937     0.000073212  0.133813567 -0.009154406
     2.800141576  1.078814263 15.791848131    -0.000045650 -0.000235719  0.063348008
  length of vectors
     6.925682433  7.475357686 16.074423799     0.146650672  0.134126355  0.063348463

VASP's OUTCAR for polymorph S46, relaxed in r2SCAN+D3(BJ)
  FREE ENERGIE OF THE ION-ELECTRON SYSTEM (eV)
  ---------------------------------------------------
  free  energy   TOTEN  =      -442.38809105 eV
  energy  without entropy=     -442.38809105  energy(sigma->0) =     -442.38809105
 Edisp (eV)   -2.75057
  in kB      -0.70034    -0.68723    -0.82373     0.02711    -0.01476     0.00756
  external pressure =       -0.74 kB  Pullay stress =        0.00 kB
 VOLUME and BASIS-vectors are now :
 -----------------------------------------------------------------------------
  energy-cutoff  :      600.00
  volume of cell :      836.94
      direct lattice vectors                 reciprocal lattice vectors
     6.735701373  0.007055983  0.006861057     0.148414859  0.023152713  0.023096327
    -1.061925459  6.801224981  0.006005576    -0.000181850  0.146979773  0.027372149
    -2.310739844 -3.403510015 18.260419718    -0.000055705 -0.000057039  0.054745573
  length of vectors
     6.735708564  6.883631526 18.718074883     0.151975191  0.149506927  0.054745632

VASP's OUTCAR for polymorph S46, relaxed in r2SCAN+D4
  FREE ENERGIE OF THE ION-ELECTRON SYSTEM (eV)
  ---------------------------------------------------
  free  energy   TOTEN  =      -441.73378316 eV
  energy  without entropy=     -441.73378316  energy(sigma->0) =     -441.73378316
  Edisp (eV):   -2.06359
  in kB      -1.21649    -1.28252    -1.45977     0.09155     0.04125    -0.03625
  external pressure =       -1.32 kB  Pullay stress =        0.00 kB
 VOLUME and BASIS-vectors are now :
 -----------------------------------------------------------------------------
  energy-cutoff  :      600.00
  volume of cell :      848.61
      direct lattice vectors                 reciprocal lattice vectors
     6.766220280  0.006960407 -0.011487417     0.147808863  0.023128035  0.023356480
    -1.066865967  6.816084415  0.002123851    -0.000104509  0.146686926  0.027322701
    -2.371164153 -3.429219946 18.401325792     0.000092285 -0.000002492  0.054355338
  length of vectors
     6.766233612  6.899073435 18.867717398     0.151419586  0.149209904  0.054355416

VASP's OUTCAR for polymorph S46, relaxed in r2SCAN+rVV10
  FREE ENERGIE OF THE ION-ELECTRON SYSTEM (eV)
  ---------------------------------------------------
  free  energy   TOTEN  =      -433.6610022810 eV
  energy  without entropy=     -433.6610022810  energy(sigma->0) =     -433.66100228
  in kB       -0.6989163     -0.6400592     -0.8747945      0.0419342     -0.0191864      0.0066380
  external PRESSURE =      -0.7379233 kB  Pullay stress =       0.0000000 kB
 VOLUME and BASIS-vectors are now :
 -----------------------------------------------------------------------------
  energy-cutoff  :      600.00
  volume of cell :      831.87
      direct lattice vectors                 reciprocal lattice vectors
     6.710623003  0.005111382 -0.004587031     0.149015398  0.023501528  0.023169603
    -1.070253487  6.786936074 -0.000825162    -0.000093424  0.147330503  0.027497254
    -2.302084397 -3.410398570 18.265120615     0.000037419  0.000012558  0.054756220
  length of vectors
     6.710626518  6.870803772 18.722848129     0.152626148  0.149874563  0.054756235

VASP's OUTCAR for polymorph S83, relaxed in r2SCAN+D3(BJ)
  FREE ENERGIE OF THE ION-ELECTRON SYSTEM (eV)
  ---------------------------------------------------
  free  energy   TOTEN  =      -442.32295015 eV
  energy  without entropy=     -442.32295015  energy(sigma->0) =     -442.32295015
 Edisp (eV)   -2.69428
  in kB      -0.61306    -0.56443    -0.56989    -0.01778     0.02057     0.02025
  external pressure =       -0.58 kB  Pullay stress =        0.00 kB
 VOLUME and BASIS-vectors are now :
 -----------------------------------------------------------------------------
  energy-cutoff  :      600.00
  volume of cell :      856.68
      direct lattice vectors                 reciprocal lattice vectors
     6.711872836 -0.003953853 -0.000383959     0.148971685 -0.028837911 -0.018159818
     1.291425504  6.668235512  0.004837697     0.000087460  0.149958905 -0.015346593
     2.712071725  1.957189804 19.140094307     0.000002966 -0.000038481  0.052249861
  length of vectors
     6.711874012  6.792140169 19.430108982     0.152820048  0.150742160  0.052249875

VASP's OUTCAR for polymorph S83, relaxed in r2SCAN+D4
  FREE ENERGIE OF THE ION-ELECTRON SYSTEM (eV)
  ---------------------------------------------------
  free  energy   TOTEN  =      -441.68415589 eV
  energy  without entropy=     -441.68415589  energy(sigma->0) =     -441.68415589
  Edisp (eV):   -2.01638
  in kB      -0.62286    -0.64117    -0.60586     0.00738    -0.00298    -0.00386
  external pressure =       -0.62 kB  Pullay stress =        0.00 kB
 VOLUME and BASIS-vectors are now :
 -----------------------------------------------------------------------------
  energy-cutoff  :      600.00
  volume of cell :      871.41
      direct lattice vectors                 reciprocal lattice vectors
     6.765506301 -0.010580258 -0.007976801     0.147742722 -0.028576961 -0.017968727
     1.295193617  6.701037194 -0.007782909     0.000215555  0.149171503 -0.015035792
     2.710171873  1.932400279 19.210378235     0.000061435  0.000048569  0.052041643
  length of vectors
     6.765519277  6.825063118 19.496610843     0.151550090  0.149927512  0.052041702

VASP's OUTCAR for polymorph S83, relaxed in r2SCAN+rVV10
  FREE ENERGIE OF THE ION-ELECTRON SYSTEM (eV)
  ---------------------------------------------------
  free  energy   TOTEN  =      -433.60589914 eV
  energy  without entropy=     -433.60589914  energy(sigma->0) =     -433.60589914
  in kB      -0.75408    -0.72294    -0.67723     0.01839     0.06594     0.13930
  external pressure =       -0.72 kB  Pullay stress =        0.00 kB
 VOLUME and BASIS-vectors are now :
 -----------------------------------------------------------------------------
  energy-cutoff  :      600.00
  volume of cell :      851.70
      direct lattice vectors                 reciprocal lattice vectors
     6.697299102  0.002688646  0.006781062     0.149343846 -0.028935639 -0.018080803
     1.289864813  6.653788722  0.005627207    -0.000044995  0.150311857 -0.015158208
     2.688290847  1.928765280 19.118047270    -0.000052958 -0.000033979  0.052317472
  length of vectors
     6.697303074  6.777660899 19.402236330     0.153191941  0.151074245  0.052317510

VASP's OUTCAR for PbBr2, relaxed in r2SCAN+D3(BJ)
  FREE ENERGIE OF THE ION-ELECTRON SYSTEM (eV)
  ---------------------------------------------------
  free  energy   TOTEN  =      -344.68718261 eV
  energy  without entropy=     -344.68718261  energy(sigma->0) =     -344.68718261
 Edisp (eV)   -1.65526
  in kB      -0.46565    -0.50268    -0.33631     0.00000     0.00000     0.00000
  external pressure =       -0.43 kB  Pullay stress =        0.00 kB
 VOLUME and BASIS-vectors are now :
 -----------------------------------------------------------------------------
  energy-cutoff  :      600.00
  volume of cell :      365.88
      direct lattice vectors                 reciprocal lattice vectors
     0.000000000 -4.732896093  0.000000000    -0.000000000 -0.211287123 -0.000000000
    -8.035683772  0.000000000  0.000000000    -0.124444917 -0.000000000 -0.000000000
     0.000000000  0.000000000 -9.620261921    -0.000000000 -0.000000000 -0.103947274
  length of vectors
     4.732896093  8.035683772  9.620261921     0.211287123  0.124444917  0.103947274

VASP's OUTCAR for PbBr2, relaxed in r2SCAN+D4
  FREE ENERGIE OF THE ION-ELECTRON SYSTEM (eV)
  ---------------------------------------------------
  free  energy   TOTEN  =      -344.36537406 eV
  energy  without entropy=     -344.36537406  energy(sigma->0) =     -344.36537406
  Edisp (eV):   -1.32195
  in kB      -0.44366    -0.50355    -0.27653     0.00000     0.00000     0.00000
  external pressure =       -0.41 kB  Pullay stress =        0.00 kB
 VOLUME and BASIS-vectors are now :
 -----------------------------------------------------------------------------
  energy-cutoff  :      600.00
  volume of cell :      368.78
      direct lattice vectors                 reciprocal lattice vectors
     0.000000000 -4.737991077  0.000000000    -0.000000000 -0.211059916 -0.000000000
    -8.061498458  0.000000000  0.000000000    -0.124046417 -0.000000000 -0.000000000
     0.000000000  0.000000000 -9.655075775    -0.000000000 -0.000000000 -0.103572465
  length of vectors
     4.737991077  8.061498458  9.655075775     0.211059916  0.124046417  0.103572465

VASP's OUTCAR for ScBr3, relaxed in r2SCAN+D3(BJ)
  FREE ENERGIE OF THE ION-ELECTRON SYSTEM (eV)
  ---------------------------------------------------
  free  energy   TOTEN  =      -123.97469843 eV
  energy  without entropy=     -123.97469843  energy(sigma->0) =     -123.97469843
 Edisp (eV)   -0.96956
  in kB      -1.96177    -1.96177    -1.97438     0.00000     0.00000     0.00000
  external pressure =       -1.97 kB  Pullay stress =        0.00 kB
 VOLUME and BASIS-vectors are now :
 -----------------------------------------------------------------------------
  energy-cutoff  :      600.00
  volume of cell :      241.25
      direct lattice vectors                 reciprocal lattice vectors
    -3.332563800  5.772169820  0.000000000    -0.150034637  0.086622538  0.053155794
     3.332563800  5.772169820  0.000000000     0.150034637  0.086622538  0.053155794
     0.000000000  3.848113214 -6.270874842    -0.000000000  0.000000000 -0.159467383
  length of vectors
     6.665127599  6.665127599  7.357434783     0.181216431  0.181216431  0.159467383

VASP's OUTCAR for ScBr3, relaxed in r2SCAN+D4
  FREE ENERGIE OF THE ION-ELECTRON SYSTEM (eV)
  ---------------------------------------------------
  free  energy   TOTEN  =      -123.74583019 eV
  energy  without entropy=     -123.74583019  energy(sigma->0) =     -123.74583019
  Edisp (eV):   -0.72768
  in kB      -2.00357    -2.00357    -1.96045    -0.00000    -0.00000     0.00000
  external pressure =       -1.99 kB  Pullay stress =        0.00 kB
 VOLUME and BASIS-vectors are now :
 -----------------------------------------------------------------------------
  energy-cutoff  :      600.00
  volume of cell :      244.87
      direct lattice vectors                 reciprocal lattice vectors
    -3.343259513  5.790695340 -0.000000000    -0.149554648  0.086345416  0.052707389
     3.343259513  5.790695340 -0.000000000     0.149554648  0.086345416 -0.105414778
    -3.343259513 -1.930231780 -6.324223975     0.000000000 -0.000000000 -0.158122167
  length of vectors
     6.686519027  6.686519027  7.409385115     0.180555234  0.202322513  0.158122167

VASP's OUTCAR for LiAlBr4, relaxed in r2SCAN+D3(BJ)
  FREE ENERGIE OF THE ION-ELECTRON SYSTEM (eV)
  ---------------------------------------------------
  free  energy   TOTEN  =      -293.33895455 eV
  energy  without entropy=     -293.33895455  energy(sigma->0) =     -293.33895455
 Edisp (eV)   -2.45908
  in kB      -0.22252    -0.24583    -0.19166     0.00000     0.00000     0.03138
  external pressure =       -0.22 kB  Pullay stress =        0.00 kB
 VOLUME and BASIS-vectors are now :
 -----------------------------------------------------------------------------
  energy-cutoff  :      600.00
  volume of cell :      675.25
      direct lattice vectors                 reciprocal lattice vectors
     0.000000000 -6.783934125  0.000000000     0.000000000 -0.147407092  0.000000000
    -7.379834244  0.000000000  0.003212445    -0.135507402  0.000000000 -0.006899298
     0.686736330  0.000000000-13.488017321    -0.000032274  0.000000000 -0.074141524
  length of vectors
     6.783934125  7.379834943 13.505488441     0.147407092  0.135682925  0.074141531

VASP's OUTCAR for LiAlBr4, relaxed in r2SCAN+D4
  FREE ENERGIE OF THE ION-ELECTRON SYSTEM (eV)
  ---------------------------------------------------
  free  energy   TOTEN  =      -292.66837778 eV
  energy  without entropy=     -292.66837778  energy(sigma->0) =     -292.66837778
  Edisp (eV):   -1.75527
  in kB      -0.31187    -0.18432    -0.27705     0.00000     0.00000     0.06384
  external pressure =       -0.26 kB  Pullay stress =        0.00 kB
 VOLUME and BASIS-vectors are now :
 -----------------------------------------------------------------------------
  energy-cutoff  :      600.00
  volume of cell :      686.38
      direct lattice vectors                 reciprocal lattice vectors
     0.000000000 -6.841197401  0.000000000     0.000000000 -0.146173242  0.000000000
    -7.402576301  0.000000000  0.003543102    -0.135091393  0.000000000 -0.006871701
     0.689438593  0.000000000-13.553736308    -0.000035314  0.000000000 -0.073782190
  length of vectors
     6.841197401  7.402577149 13.571259833     0.146173242  0.135266052  0.073782198

VASP's OUTCAR for LiBr, relaxed in r2SCAN+D3(BJ)
  FREE ENERGIE OF THE ION-ELECTRON SYSTEM (eV)
  ---------------------------------------------------
  free  energy   TOTEN  =       -21.12540904 eV
  energy  without entropy=      -21.12540904  energy(sigma->0) =      -21.12540904
 Edisp (eV)   -0.23410
  in kB      -0.58442    -0.58442    -0.58442    -0.00000     0.00000    -0.00000
  external pressure =       -0.58 kB  Pullay stress =        0.00 kB
 VOLUME and BASIS-vectors are now :
 -----------------------------------------------------------------------------
  energy-cutoff  :      600.00
  volume of cell :       39.93
      direct lattice vectors                 reciprocal lattice vectors
    -0.000000000  2.712906943  2.712906943    -0.184304147  0.184304147  0.184304147
     2.712906943 -0.000000000  2.712906943     0.184304147 -0.184304147  0.184304147
     2.712906943  2.712906943 -0.000000000     0.184304147  0.184304147 -0.184304147
  length of vectors
     3.836629792  3.836629792  3.836629792     0.319224147  0.319224147  0.319224147

VASP's OUTCAR for LiBr, relaxed in r2SCAN+D4
  FREE ENERGIE OF THE ION-ELECTRON SYSTEM (eV)
  ---------------------------------------------------
  free  energy   TOTEN  =       -21.00332211 eV
  energy  without entropy=      -21.00332211  energy(sigma->0) =      -21.00332211
  Edisp (eV):   -0.10926
  in kB      -0.41125    -0.41125    -0.41125    -0.00000    -0.00000     0.00000
  external pressure =       -0.41 kB  Pullay stress =        0.00 kB
 VOLUME and BASIS-vectors are now :
 -----------------------------------------------------------------------------
  energy-cutoff  :      600.00
  volume of cell :       40.62
      direct lattice vectors                 reciprocal lattice vectors
     0.000000000  2.728334840  2.728334840    -0.183261964  0.183261964  0.183261964
     2.728334840 -0.000000000  2.728334840     0.183261964 -0.183261964  0.183261964
     2.728334840  2.728334840 -0.000000000     0.183261964  0.183261964 -0.183261964
  length of vectors
     3.858448133  3.858448133  3.858448133     0.317419032  0.317419032  0.317419032

VASP's OUTCAR for LiBr, relaxed in r2SCAN+rVV10
  FREE ENERGIE OF THE ION-ELECTRON SYSTEM (eV)
  ---------------------------------------------------
  free  energy   TOTEN  =       -20.6183590569 eV
  energy  without entropy=      -20.6183590569  energy(sigma->0) =      -20.61835906
  in kB       -0.3468173     -0.3468173     -0.3468173     -0.0000000      0.0000000      0.0000000
  external PRESSURE =      -0.3468173 kB  Pullay stress =       0.0000000 kB
 VOLUME and BASIS-vectors are now :
 -----------------------------------------------------------------------------
  energy-cutoff  :      600.00
  volume of cell :       40.37
      direct lattice vectors                 reciprocal lattice vectors
     0.000000000  2.722811867  2.722811867    -0.183633694  0.183633694  0.183633694
     2.722811867  0.000000000  2.722811867     0.183633694 -0.183633694  0.183633694
     2.722811867  2.722811867  0.000000000     0.183633694  0.183633694 -0.183633694
  length of vectors
     3.850637470  3.850637470  3.850637470     0.318062887  0.318062887  0.318062887

VASP's OUTCAR for Al2Br6 gas, relaxed in r2SCAN+D3(BJ)
  FREE ENERGIE OF THE ION-ELECTRON SYSTEM (eV)
  ---------------------------------------------------
  free  energy   TOTEN  =      -102.93295042 eV
  energy  without entropy=     -102.93295042  energy(sigma->0) =     -102.93295042
 Edisp (eV)   -0.16833
  in kB      -0.00912    -0.00873    -0.00829     0.00051     0.00062     0.00014
  external pressure =       -0.01 kB  Pullay stress =        0.00 kB
 VOLUME and BASIS-vectors are now :
 -----------------------------------------------------------------------------
  energy-cutoff  :      600.00
  volume of cell :     4230.07
      direct lattice vectors                 reciprocal lattice vectors
    14.921170000  0.000000000  0.000000000     0.067018873 -0.000000000 -0.000000000
     0.000000000 16.730410000  0.000000000     0.000000000  0.059771398 -0.000000000
     0.000000000  0.000000000 16.944860000     0.000000000 -0.000000000  0.059014946
  length of vectors
    14.921170000 16.730410000 16.944860000     0.067018873  0.059771398  0.059014946

VASP's OUTCAR for Al2Br6 gas, relaxed in r2SCAN+D4
  FREE ENERGIE OF THE ION-ELECTRON SYSTEM (eV)
  ---------------------------------------------------
  free  energy   TOTEN  =      -102.90563362 eV
  energy  without entropy=     -102.90563362  energy(sigma->0) =     -102.90563362
  Edisp (eV):   -0.14099
  in kB      -0.00877    -0.00854    -0.00785     0.00049     0.00071     0.00010
  external pressure =       -0.01 kB  Pullay stress =        0.00 kB
 VOLUME and BASIS-vectors are now :
 -----------------------------------------------------------------------------
  energy-cutoff  :      600.00
  volume of cell :     4230.07
      direct lattice vectors                 reciprocal lattice vectors
    14.921170000 -0.000000000  0.000000000     0.067018873 -0.000000000 -0.000000000
     0.000000000 16.730410000  0.000000000     0.000000000  0.059771398 -0.000000000
     0.000000000  0.000000000 16.944860000    -0.000000000 -0.000000000  0.059014946
  length of vectors
    14.921170000 16.730410000 16.944860000     0.067018873  0.059771398  0.059014946

VASP's OUTCAR for Al2Br6 gas, relaxed in r2SCAN+rVV10
  FREE ENERGIE OF THE ION-ELECTRON SYSTEM (eV)
  ---------------------------------------------------
  free  energy   TOTEN  =      -100.6063704123 eV
  energy  without entropy=     -100.6063704123  energy(sigma->0) =     -100.60637041
  in kB       -0.0090521     -0.0013457     -0.0021719      0.0048969      0.0033398     -0.0012613
  external PRESSURE =      -0.0041899 kB  Pullay stress =       0.0000000 kB
 VOLUME and BASIS-vectors are now :
 -----------------------------------------------------------------------------
  energy-cutoff  :      600.00
  volume of cell :     4230.07
      direct lattice vectors                 reciprocal lattice vectors
    14.921170000  0.000000000  0.000000000     0.067018873 -0.000000000 -0.000000000
     0.000000000 16.730410000  0.000000000     0.000000000  0.059771398 -0.000000000
     0.000000000  0.000000000 16.944860000     0.000000000 -0.000000000  0.059014946
  length of vectors
    14.921170000 16.730410000 16.944860000     0.067018873  0.059771398  0.059014946

VASP's OUTCAR for AlBr3 gas, relaxed in r2SCAN+D3(BJ)
  FREE ENERGIE OF THE ION-ELECTRON SYSTEM (eV)
  ---------------------------------------------------
  free  energy   TOTEN  =       -50.83656327 eV
  energy  without entropy=      -50.83656327  energy(sigma->0) =      -50.83656327
 Edisp (eV)   -0.04307
  in kB      -0.00746    -0.00807    -0.00781    -0.00000     0.00002    -0.00002
  external pressure =       -0.01 kB  Pullay stress =        0.00 kB
 VOLUME and BASIS-vectors are now :
 -----------------------------------------------------------------------------
  energy-cutoff  :      600.00
  volume of cell :     2858.23
      direct lattice vectors                 reciprocal lattice vectors
    13.814900000 -0.000000000 -0.000000000     0.072385613 -0.000000000 -0.000000000
     0.000000000 14.354310000 -0.000000000     0.000000000  0.069665487  0.000000000
     0.000000000 -0.000000000 14.413420000     0.000000000  0.000000000  0.069379786
  length of vectors
    13.814900000 14.354310000 14.413420000     0.072385613  0.069665487  0.069379786

VASP's OUTCAR for AlBr3 gas, relaxed in r2SCAN+D4
  FREE ENERGIE OF THE ION-ELECTRON SYSTEM (eV)
  ---------------------------------------------------
  free  energy   TOTEN  =       -50.82970302 eV
  energy  without entropy=      -50.82970302  energy(sigma->0) =      -50.82970302
  Edisp (eV):   -0.03621
  in kB      -0.00733    -0.00815    -0.00779     0.00001     0.00003    -0.00006
  external pressure =       -0.01 kB  Pullay stress =        0.00 kB
 VOLUME and BASIS-vectors are now :
 -----------------------------------------------------------------------------
  energy-cutoff  :      600.00
  volume of cell :     2858.23
      direct lattice vectors                 reciprocal lattice vectors
    13.814900000 -0.000000000 -0.000000000     0.072385613 -0.000000000 -0.000000000
     0.000000000 14.354310000 -0.000000000     0.000000000  0.069665487  0.000000000
     0.000000000 -0.000000000 14.413420000     0.000000000  0.000000000  0.069379786
  length of vectors
    13.814900000 14.354310000 14.413420000     0.072385613  0.069665487  0.069379786

VASP's OUTCAR for AlBr3 gas, relaxed in r2SCAN+rVV10
  FREE ENERGIE OF THE ION-ELECTRON SYSTEM (eV)
  ---------------------------------------------------
  free  energy   TOTEN  =       -49.6619653866 eV
  energy  without entropy=      -49.6619653866  energy(sigma->0) =      -49.66196539
  in kB       -0.0066739     -0.0070834     -0.0065516      0.0003124     -0.0000864     -0.0008060
  external PRESSURE =      -0.0067696 kB  Pullay stress =       0.0000000 kB
 VOLUME and BASIS-vectors are now :
 -----------------------------------------------------------------------------
  energy-cutoff  :      600.00
  volume of cell :     2858.23
      direct lattice vectors                 reciprocal lattice vectors
    13.814900000  0.000000000  0.000000000     0.072385613 -0.000000000 -0.000000000
     0.000000000 14.354310000 -0.000000000     0.000000000  0.069665487  0.000000000
     0.000000000 -0.000000000 14.413420000     0.000000000  0.000000000  0.069379786
  length of vectors
    13.814900000 14.354310000 14.413420000     0.072385613  0.069665487  0.069379786
